# Powder patterns and thermal motion: Y2Ti3Pb3H30, polymorph S187

DFT here is VASP in r²SCAN+rVV10.

The nominal charges in Y2Ti3Pb3H30 are Y +3, Ti +4, Pb +4 and H -1.

Conventional cell of polymorph S187 in DFT, without thermal expansion
| Space group | a (Å) | b | c | α (°) | β | γ |
| --- | --- | --- | --- | --- | --- | --- |
| P1 | 3.371 | 5.305 | 28.630 | 87.2 | 88.6 | 89.9 |

Its highest X-ray peaks from 2θ = 3.1° to 70°, simulated for a wavelength of 1.5406 Å and lines 0.12° wide, each given by the reflection that adds the most at its top
| h k l | d (Å) | 2θ (°) | Peak's height (highest = 100) |
| --- | --- | --- | --- |
| 0 0 2 | 14.294 | 6.18 | 100 |
| 0 0 3 | 9.529 | 9.27 | 26 |
| 1 −1 2 | 2.785 | 32.11 | 22 |
| 1 −1 3 | 2.720 | 32.90 | 26 |
| 0 2 0 | 2.650 | 33.80 | 16 |
| 0 2 2 | 2.628 | 34.09 | 18 |

Limits and warnings
Texture, absorption, anomalous scattering and diffuse scattering are left out.
The peaks' angles have no error bar, since the learned potential's relaxed structure is too far from DFT's for their lines to be compared.
No thermal factors or expansion could be calculated for S187, since too many of its interpolated phonons in the learned potential are imaginary.
Ordinary hydrogen gives neutrons a large incoherent background, and the deuteride's strengths would differ.
